# Thermal conductivity of the lattice: Na4MnSiPt2Pb4CSeF36, polymorph S167

The nominal charges in Na4MnSiPt2Pb4CSeF36 are Na +1, Mn +4, Si +4, Pt +4, Pb +2, C +4, Se +4 and F -1.

Thermal conductivity of the lattice of polymorph S167, from three-phonon and isotope scattering in the learned potential (phono3py, relaxation times, with the terms between branches)
| T (K) | Mean over directions (W/(m K)) | Share from coherence between branches |
| --- | --- | --- |
| 100 | 0.395 | 92% |
| 200 | 0.574 | 97% |
| 300 | 0.715 | 98% |
| 600 | 1.04 | 99% |
| 900 | 1.29 | 100% |

At 300 K, in W/(m K)
| Mean | Error bar | Along a | Along b | Along c | Mean with 30 nm grains |
| --- | --- | --- | --- | --- | --- |
| 0.7 | ±0.6 | 0.695 | 0.706 | 0.736 | 0.715 |

Sources of the error bar of S167, added in quadrature
| Source | Arithmetic | Change (W/(m K)) |
| --- | --- | --- |
| Mesh, carried on to an endless one | (0.715 − 0.546)/(∛(80/36) − 1) | 0.554 |
| Range of the constants | 0.565 − 0.546 | 0.019 |

Diffusivity κ/C and effusivity √(κC) of S167, from the mean conductivity and the harmonic heat capacity
| T (K) | κ (W/(m K)) | C (MJ/(m³ K)) | Diffusivity (mm²/s) | Effusivity (W √s/(m² K)) |
| --- | --- | --- | --- | --- |
| 100 | 0.395 | 1.31 | 0.301 | 720 |
| 300 | 0.715 | 2.35 | 0.305 | 1300 |
| 600 | 1.04 | 2.72 | 0.383 | 1680 |

The modes of S167 at 300 K, with medians weighted by the heat carried as particles
| Median frequency (THz) | Speed (km/s) | Lifetime (ps) | Mean free path (nm) |
| --- | --- | --- | --- |
| 2.0 | 0.51 | 0.18 | 0.10 |

Anharmonicity of S167
| T (K) | Width ÷ frequency, capped at 100%, mean by heat capacity | Heat capacity in overdamped modes | Anharmonic share of the rms force |
| --- | --- | --- | --- |
| 100 | 17.1% | 1.1% | 32% |
| 300 | 29.5% | 5.8% | 78% |
| 600 | 43.1% | 18.0% | 99% |

Limits and warnings
The bar is the mean's alone, and covers the mesh and the range of the third-order constants, but those constants weren't tested against DFT for S167. It doesn't cover the harmonic supercell's size, four-phonon scattering, the shift of frequencies with temperature or defects, which may matter more.
In S167 a coarser mesh changes the value at 300 K by −24%, so it isn't converged to better than that.
In S167 the modes' widths at 300 K average 29% of their frequencies, counting none as over 100%, and modes wider than their frequency hold 5.8% of the heat capacity. The theory takes the widths to be small, so the value is far rougher than its bar.
With the force constants interpolated between the supercell's own wave vectors, S167 has imaginary modes down to 0.70i THz, which are left out of any sum that meets them. At Γ, where nothing is interpolated, the lowest is 0.70i THz. So the structure may distort when cold, and values that hang on the lowest modes are unsure.
The potential has no spins, so magnetic order, its heat capacity and its coupling to the lattice are left out.
In S167 78% of the rms force at 300 K isn't harmonic, so its values at that temperature and above are rough.
For Na in S167 42% of the rms force isn't harmonic at 100 K, so that element's motion is rough from there.
No separate long-range electric term is added to the phonons, so the splitting of longitudinal from transverse optical modes is missing at Γ and rough near it.
The values are for a perfect crystal, and assume that the phase survives at each temperature.

Wall time and hardware
The test of anharmonicity, the third-order constants and phono3py's three runs, in the learned potential, for S167 (50 atoms in the cell): 1,300 s on one H100 and 20 CPU cores, both shared with up to five other calculations.


